# The filling of voids for S1: Cr2Se2O7

Its self-consistent runs, the preliminary ones and those for corrections included. Energies and band edges depend on the cutoff and k-points, and different programs and functionals share no zero
| Program | Functional | Cutoff (eV) | Cell | Å³/atom | k-points | Energy (eV) | Pressure (GPa) | Largest force (eV/Å) |
| --- | --- | --- | --- | --- | --- | --- | --- | --- |
| VASP | r2scan+rvv10 (spin) | 600 | Cr4Se4O14 | 12.514 | 7 | −237.47382 | −0.010 | 0.0115 |
| VASP | r2scan+rvv10 (spin) | 500 | Cr4Se4O14Li2 | 12.549 | 10 | −247.65769 |  | 0.5348 |
| VASP | r2scan+rvv10 (spin) | 600 | Cr4Se4O14Li2 | 12.507 | 10 | −247.91780 | 0.085 | 0.0229 |
| VASP | r2scan+rvv10 (spin) | 600 | Cr4Se4O14Li2 | 12.507 | 52 | −247.91791 | 0.152 | 0.0224 |
| VASP | r2scan+rvv10 (spin) | 500 | Cr4Se4O14Li2 | 12.678 | 10 | −247.64087 |  | 0.6326 |
| VASP | r2scan+rvv10 (spin) | 600 | Cr4Se4O14Li2 | 12.601 | 10 | −247.83631 | 0.032 | 0.0297 |
| VASP | r2scan+rvv10 (spin) | 600 | Cr4Se4O14Li2 | 12.601 | 52 | −247.83640 | 0.063 | 0.0295 |
| VASP | r2scan+rvv10 (spin) | 500 | Cr4Se4O14Li2 | 12.507 | 10 | −247.85126 |  | 0.0274 |
| VASP | r2scan+rvv10 (spin) | 600 | Cr4Se4O14Li2 | 12.484 | 19 | −247.92060 | 0.002 | 0.0108 |
| VASP | r2scan+rvv10 (spin) | 600 | Cr4Se4O14Li2 | 12.484 | 52 | −247.92064 | 0.027 | 0.0117 |
| VASP | r2scan+rvv10 | 500 | Cr4Se4O14Li2 | 12.484 | 19 | −237.68693 |  | 2.2002 |
| VASP | r2scan+rvv10 (spin) | 500 | Cr4Se4O14Li2 | 12.484 | 19 | −247.85087 |  | 0.0234 |
| VASP | r2scan+rvv10 (spin) | 500 | Cr4Se4O14Li2 | 12.484 | 19 | −247.86339 |  | 0.2435 |
| VASP | r2scan+rvv10 (spin) | 500 | Cr4Se4O14Li2 | 12.484 | 19 | −247.87302 |  | 0.3206 |
| VASP | r2scan+rvv10 (spin) | 500 | Cr4Se4O14Li2 | 12.484 | 19 | −247.85418 |  | 0.1803 |
| VASP | r2scan+rvv10 (spin) | 600 | Cr4Se4O14Li2 | 12.484 | 38 | −247.92070 | 0.027 | 0.0117 |
| VASP | r2scan+rvv10 (spin) | 600 | Cr4Se4O14Li2 | 12.470 | 19 | −247.96794 | −0.024 | 0.0104 |
| VASP | r2scan+rvv10 (spin) | 600 | Cr4Se4O14Li2 | 12.409 | 19 | −247.94572 | 0.012 | 0.0121 |
| VASP | r2scan+rvv10 (spin) | 600 | Cr4Se4O14Li2 | 12.470 | 38 | −247.96778 | −0.023 | 0.0108 |
| VASP | r2scan+rvv10 (spin) | 600 | Cr4Se4O14Li2 | 12.409 | 38 | −247.94597 | −0.006 | 0.0102 |
| VASP | r2scan+rvv10 (spin) | 500 | Cr4O6 | 9.773 | 13 | −125.14555 |  | 0.0436 |
| VASP | r2scan+rvv10 (spin) | 600 | Cr4O6 | 9.686 | 10 | −125.20748 | 0.102 | 0.0005 |
| VASP | r2scan+rvv10 | 500 | Cr4O6 | 9.686 | 13 | −117.00098 |  | 1.2994 |
| VASP | r2scan+rvv10 (spin) | 500 | Cr4O6 | 9.686 | 13 | −125.14691 |  | 0.0029 |
| VASP | r2scan+rvv10 (spin) | 500 | Cr4O6 | 9.686 | 13 | −125.13954 |  | 0.4577 |
| VASP | r2scan+rvv10 (spin) | 500 | Cr4O6 | 9.686 | 13 | −125.25606 |  | 0.2017 |
| VASP | r2scan+rvv10 (spin) | 500 | Cr4O6 | 9.686 | 13 | −125.39213 |  | 0.3998 |
| VASP | r2scan+rvv10 (spin) | 500 | Cr8O12 | 9.686 | 16 | −250.62409 |  | 0.5019 |
| VASP | r2scan+rvv10 (spin) | 600 | Cr4O6 | 9.569 | 10 | −125.51719 | 0.011 | 0.0075 |
| VASP | r2scan+rvv10 (spin) | 600 | Cr8O12 | 9.587 | 8 | −250.88161 | 0.012 | 0.0080 |
| VASP | r2scan+rvv10 (spin) | 500 | Li8Se4O12 | 13.135 | 8 | −199.61463 |  | 0.1612 |
| VASP | r2scan+rvv10 | 600 | Li8Se4O12 | 12.069 | 6 | −199.80693 | 0.017 | 0.0157 |
| VASP | r2scan+rvv10 | 600 | Li8Se4O12 | 12.059 | 6 | −199.80922 | −0.004 | 0.0050 |
| VASP | r2scan+rvv10 | 600 | Li8Se4O12 | 12.059 | 27 | −199.80932 | −0.045 | 0.0053 |
| VASP | r2scan+rvv10 (spin) | 500 | Li4Cr4Se8O24 | 14.102 | 4 | −395.33539 |  | 0.2109 |
| VASP | r2scan+rvv10 (spin) | 600 | Li4Cr4Se8O24 | 13.537 | 4 | −395.64177 | 0.030 | 0.0068 |
| VASP | r2scan+rvv10 | 500 | Li4Cr4Se8O24 | 13.537 | 4 | −384.07936 |  | 0.6844 |
| VASP | r2scan+rvv10 (spin) | 500 | Li4Cr4Se8O24 | 13.537 | 4 | −395.55911 |  | 0.0268 |
| VASP | r2scan+rvv10 (spin) | 500 | Li4Cr4Se8O24 | 13.537 | 4 | −395.54025 |  | 0.0267 |
| VASP | r2scan+rvv10 (spin) | 500 | Li4Cr4Se8O24 | 13.537 | 5 | −395.54707 |  | 0.0265 |
| VASP | r2scan+rvv10 (spin) | 600 | Li4Cr4Se8O24 | 13.537 | 9 | −395.64361 | 0.040 | 0.0061 |
| VASP | r2scan+rvv10 (spin) | 600 | Cr4Se4O14Li2 | 12.470 | 38 | −247.96777 | −0.016 | 0.0210 |
